# Searches of neighbouring compositions: Na3LiGa2Cu3Ag3I12

DFT here is VASP in r²SCAN+rVV10. “The potential” is a learned interatomic potential.

Na2LiGaCu2Ag2I8, as DFT relaxed it:
P1; a 7.137, b 8.259, c 8.830, α 105.2, β 90.1, γ 97.0
Na 0.355 0.441 0.738
Na 0.473 0.960 0.123
Li 0.453 0.946 0.609
Ga 0.311 0.431 0.232
Cu 0.937 0.607 0.775
Cu 0.968 0.597 0.279
Ag 0.888 0.095 0.404
Ag 0.892 0.108 0.900
I 0.281 0.141 0.424
I 0.133 0.670 0.038
I 0.145 0.671 0.551
I 0.784 0.292 0.201
I 0.771 0.297 0.697
I 0.661 0.793 0.814
I 0.671 0.778 0.333
I 0.283 0.142 0.902
Na has 6 I at 3.10–3.35 Å; Li has 6 I at 2.90–3.37 Å; Ga has 7 I at 3.24–3.78 Å; Cu has 4 I at 2.60–2.71 Å; Ag has 4 I at 2.77–2.87 Å.

The relaxation of Na2LiGaCu2Ag2I8 on the coarser k-mesh, printed by the script:
step   energy/eV  volume/Å³  force/(eV/Å)  pressure/GPa  cycles
   1  -285.25174    499.562        0.1486         0.003      16
   2   -285.2374    489.633        0.1572         0.534      11
   3  -285.27468     498.58        0.0323         0.033      13
   4  -285.27714    499.229        0.0187         0.073      15
   5  -285.27741    500.795        0.0168        -0.047      15
   6  -285.27813    500.179        0.0169        -0.043      16
   7  -285.27753    498.283        0.0178         0.035      16

VASP's OSZICAR for Na2LiGaCu2Ag2I8, on the final 4×3×3 k-mesh:
       N       E                     dE             d eps       ncg     rms          rms(c)
DAV:   1    -0.285302223981E+03   -0.28530E+03   -0.14013E-05  3632   0.611E-02    0.119E-02
DAV:   2    -0.285302224955E+03   -0.97385E-06   -0.10694E-05  3584   0.118E-02    0.143E-02
DAV:   3    -0.285302225246E+03   -0.29063E-06   -0.12277E-06  2912   0.997E-03    0.146E-02
DAV:   4    -0.285302225449E+03   -0.20270E-06   -0.62250E-07  2696   0.613E-03    0.150E-02
DAV:   5    -0.285302225652E+03   -0.20322E-06   -0.41650E-07  2600   0.579E-03
   1 F= -.28530223E+03 E0= -.28530223E+03  d E =-.844846E-58

Na3LiGa2Cu4Ag3I13, as DFT relaxed it:
P1; a 7.615, b 7.626, c 13.862, α 99.8, β 92.7, γ 98.1
Na 0.995 0.675 0.503
Na 0.056 0.133 0.345
Na 0.603 0.371 0.262
Li 0.472 0.428 0.563
Ga 0.127 0.573 0.181
Ga 0.521 0.917 0.429
Cu 0.523 0.679 0.757
Cu 0.265 0.272 0.722
Cu 0.396 0.217 0.886
Cu 0.348 0.773 0.032
Ag 0.896 0.763 0.789
Ag 0.200 0.087 0.032
Ag 0.723 0.819 0.095
I 0.003 0.675 0.977
I 0.177 0.587 0.692
I 0.054 0.147 0.843
I 0.222 0.067 0.548
I 0.295 0.507 0.386
I 0.375 0.985 0.208
I 0.467 0.463 0.051
I 0.611 0.364 0.764
I 0.539 0.927 0.910
I 0.681 0.819 0.618
I 0.756 0.295 0.463
I 0.832 0.750 0.296
I 0.898 0.197 0.141
Na has 6 I at 3.10–3.36 Å; Li has 6 I at 2.84–3.18 Å; Ga has 6 I at 3.09–3.38 Å; Cu has 4 I at 2.57–2.70 Å; Ag has 5 or 6 I at 2.91–3.44 Å.

The relaxation of Na3LiGa2Cu4Ag3I13 on the coarser k-mesh, printed by the script:
step   energy/eV  volume/Å³  force/(eV/Å)  pressure/GPa  cycles
   1  -465.70515    788.281        0.1664         0.083      20
   2  -465.70929    772.609        0.1743         0.333      16
   3  -465.75827    770.884        0.1242         0.347      16
   4  -465.75814    794.446        0.1143        -0.315      17
   5  -465.78508    780.158        0.0952        -0.031      14
   6  -465.78615    778.591        0.0733         0.093      16
   7  -465.79187    778.718        0.0364         0.347      14
   8  -465.78633    787.334        0.0466        -0.129      15
   9  -465.79336    783.238         0.015         0.009      17

VASP's OSZICAR for Na3LiGa2Cu4Ag3I13, on the final 3×3×2 k-mesh:
       N       E                     dE             d eps       ncg     rms          rms(c)
DAV:   1     0.248613813031E+04    0.24861E+04   -0.12117E+05  3280   0.175E+03
DAV:   2    -0.117273525235E+03   -0.26034E+04   -0.24578E+04  3728   0.562E+02
DAV:   3    -0.499362865303E+03   -0.38209E+03   -0.36164E+03  5000   0.250E+02
DAV:   4    -0.530155971050E+03   -0.30793E+02   -0.29792E+02  4880   0.691E+01
DAV:   5    -0.532114492379E+03   -0.19585E+01   -0.19352E+01  5392   0.197E+01
DAV:   6    -0.532221565971E+03   -0.10707E+00   -0.10638E+00  5568   0.395E+00    0.254E+01
DAV:   7    -0.469505022766E+03    0.62717E+02   -0.26429E+01  4136   0.344E+01    0.205E+01
DAV:   8    -0.468111522902E+03    0.13935E+01   -0.47206E+00  5360   0.114E+01    0.167E+01
DAV:   9    -0.465582406525E+03    0.25291E+01   -0.71712E+00  5160   0.291E+01    0.121E+01
DAV:  10    -0.465766334797E+03   -0.18393E+00   -0.40471E+00  5144   0.115E+01    0.110E+01
DAV:  11    -0.465798111020E+03   -0.31776E-01   -0.33903E-01  4184   0.191E+00    0.116E+01
DAV:  12    -0.465794669323E+03    0.34417E-02   -0.14611E-02  5384   0.136E+00    0.122E+01
DAV:  13    -0.465686463147E+03    0.10821E+00   -0.94336E-01  3800   0.820E+00    0.390E+00
DAV:  14    -0.465776977144E+03   -0.90514E-01   -0.52875E-01  4592   0.481E+00    0.270E+00
DAV:  15    -0.465756468289E+03    0.20509E-01   -0.43009E-02  5488   0.130E+00    0.285E+00
DAV:  16    -0.465764620360E+03   -0.81521E-02   -0.15780E-02  5320   0.187E+00    0.309E+00
DAV:  17    -0.465771684796E+03   -0.70644E-02   -0.76151E-03  4928   0.123E+00    0.332E+00
DAV:  18    -0.465728696761E+03    0.42988E-01   -0.26330E-01  4776   0.585E+00    0.187E+00
DAV:  19    -0.465724027362E+03    0.46694E-02   -0.77550E-02  5000   0.190E+00    0.180E+00
DAV:  20    -0.465720490473E+03    0.35369E-02   -0.19471E-02  5632   0.832E-01    0.195E+00
DAV:  21    -0.465721129590E+03   -0.63912E-03   -0.48103E-03  4608   0.718E-01    0.193E+00
DAV:  22    -0.465713964012E+03    0.71656E-02   -0.10775E-02  5096   0.137E+00    0.112E+00
DAV:  23    -0.465712280952E+03    0.16831E-02   -0.21989E-02  5304   0.110E+00    0.120E+00
DAV:  24    -0.465712630781E+03   -0.34983E-03   -0.30618E-03  3696   0.178E-01    0.125E+00
DAV:  25    -0.465712658557E+03   -0.27776E-04   -0.38878E-04  5280   0.174E-01    0.142E+00
DAV:  26    -0.465711557122E+03    0.11014E-02   -0.18761E-03  5192   0.541E-01    0.144E+00
DAV:  27    -0.465711785773E+03   -0.22865E-03   -0.18789E-03  5096   0.239E-01    0.160E+00
DAV:  28    -0.465712227994E+03   -0.44222E-03   -0.11428E-03  4936   0.439E-01    0.194E+00
DAV:  29    -0.465712367761E+03   -0.13977E-03   -0.70634E-04  4264   0.778E-02    0.201E+00
DAV:  30    -0.465712160433E+03    0.20733E-03   -0.40712E-05  3296   0.925E-02    0.188E+00
DAV:  31    -0.465710865812E+03    0.12946E-02   -0.11280E-02  4984   0.112E+00    0.807E-01
DAV:  32    -0.465711065987E+03   -0.20018E-03   -0.27317E-03  4680   0.451E-01    0.446E-01
DAV:  33    -0.465710914125E+03    0.15186E-03   -0.42957E-04  5184   0.157E-01    0.738E-01
DAV:  34    -0.465710526839E+03    0.38729E-03   -0.43972E-04  4528   0.201E-01    0.708E-01
DAV:  35    -0.465710428508E+03    0.98330E-04   -0.12886E-03  5376   0.350E-01    0.421E-01
DAV:  36    -0.465710468124E+03   -0.39616E-04   -0.48984E-04  4608   0.845E-02    0.340E-01
DAV:  37    -0.465710701158E+03   -0.23303E-03   -0.29399E-04  5416   0.209E-01    0.259E-01
DAV:  38    -0.465710834994E+03   -0.13384E-03   -0.50549E-04  4816   0.152E-01    0.479E-01
DAV:  39    -0.465710778796E+03    0.56198E-04   -0.12794E-04  4528   0.826E-02    0.567E-01
DAV:  40    -0.465710770418E+03    0.83776E-05   -0.76399E-06  1992   0.162E-02    0.569E-01
DAV:  41    -0.465710758927E+03    0.11492E-04   -0.26111E-06  1760   0.122E-02    0.575E-01
DAV:  42    -0.465710757945E+03    0.98141E-06   -0.17374E-06  1760   0.964E-03
   1 F= -.46571076E+03 E0= -.46571076E+03  d E =-.369722E-20

Na2LiGa2Cu2Ag2I9, as DFT relaxed it:
Pm; a 11.165, b 4.390, c 11.379, α 90.0, β 91.9, γ 90.0
Na 1a 0.588 0.000 0.369
Na 1a 0.664 0.000 0.708
Li 1a 0.353 0.000 0.108
Ga 1b 0.028 0.500 0.254
Ga 1a 0.053 0.000 0.851
Cu 1b 0.967 0.500 0.458
Cu 1b 0.180 0.500 0.413
Ag 1b 0.368 0.500 0.733
Ag 1b 0.725 0.500 0.033
I 1b 0.538 0.500 0.177
I 1a 0.892 0.000 0.141
I 1a 0.285 0.000 0.354
I 1b 0.540 0.500 0.555
I 1a 0.849 0.000 0.488
I 1b 0.133 0.500 0.638
I 1a 0.441 0.000 0.876
I 1b 0.833 0.500 0.824
I 1b 0.176 0.500 0.053
Na has 6 I at 3.10–3.38 Å; Li has 6 I at 2.85–3.11 Å; Ga has 3 or 7 I at 2.86–3.81 Å; Cu has 3 I at 2.59–2.72 Å; Ag has 4 I at 2.70–3.11 Å; Cu–Cu contacts of 2.45 Å.

The relaxation of Na2LiGa2Cu2Ag2I9 on the coarser k-mesh, printed by the script:
step   energy/eV  volume/Å³  force/(eV/Å)  pressure/GPa  cycles
   1  -321.49396    555.428        0.2899          0.09      19
   2  -321.48542    566.608        0.2896        -0.343      15
   3  -321.52411    557.289        0.0533          0.01      15
   4    -321.526    557.443        0.0093        -0.006      15

VASP's OSZICAR for Na2LiGa2Cu2Ag2I9, on the final 5×2×2 k-mesh:
       N       E                     dE             d eps       ncg     rms          rms(c)
DAV:   1    -0.321556049616E+03   -0.32156E+03   -0.43166E+00  3904   0.194E+01    0.362E+00
DAV:   2    -0.321537998932E+03    0.18051E-01   -0.75858E-01  4224   0.895E+00    0.344E+00
DAV:   3    -0.321535331194E+03    0.26677E-02   -0.12169E-01  4760   0.290E+00    0.322E+00
DAV:   4    -0.321541185834E+03   -0.58546E-02   -0.36449E-02  4704   0.169E+00    0.282E+00
DAV:   5    -0.321544226677E+03   -0.30408E-02   -0.20897E-02  4464   0.182E+00    0.221E+00
DAV:   6    -0.321540435250E+03    0.37914E-02   -0.54409E-02  4472   0.264E+00    0.136E+00
DAV:   7    -0.321539197033E+03    0.12382E-02   -0.19873E-02  4688   0.121E+00    0.104E+00
DAV:   8    -0.321540267220E+03   -0.10702E-02   -0.62487E-03  4424   0.755E-01    0.144E+00
DAV:   9    -0.321540548311E+03   -0.28109E-03   -0.14301E-03  4528   0.189E-01    0.191E+00
DAV:  10    -0.321539503450E+03    0.10449E-02   -0.10027E-03  4608   0.342E-01    0.199E-01
DAV:  11    -0.321539693657E+03   -0.19021E-03   -0.49637E-04  3904   0.204E-01    0.480E-01
DAV:  12    -0.321539754908E+03   -0.61251E-04   -0.13081E-04  3848   0.478E-02    0.664E-01
DAV:  13    -0.321539829231E+03   -0.74322E-04   -0.35723E-05  3504   0.481E-02    0.875E-01
DAV:  14    -0.321539797831E+03    0.31400E-04   -0.24635E-05  3136   0.622E-02    0.829E-01
DAV:  15    -0.321539607920E+03    0.18991E-03   -0.68389E-05  3920   0.945E-02    0.460E-01
DAV:  16    -0.321539584494E+03    0.23426E-04   -0.23086E-05  2992   0.216E-02    0.396E-01
DAV:  17    -0.321539584203E+03    0.29087E-06   -0.17944E-06  2024   0.168E-02
   1 F= -.32153958E+03 E0= -.32153958E+03  d E =-.102926E-24

CuI, as DFT relaxed it:
F-43m; a 5.984, b 5.984, c 5.984, α 90.0, β 90.0, γ 90.0
Cu 4a 0.000 0.000 0.000
I 4c 0.250 0.250 0.250
Cu has 4 I at 2.59 Å.

The relaxation of CuI on the coarser k-mesh, printed by the script:
step  energy/eV  volume/Å³  force/(eV/Å)  pressure/GPa  cycles
   1  -35.21668      54.25             0        -0.625       8
   2  -35.21744     53.173             0         0.251      11
   3  -35.21813     53.573             0        -0.071      11

VASP's OSZICAR for CuI, on the final 7×7×7 k-mesh:
       N       E                     dE             d eps       ncg     rms          rms(c)
DAV:   1    -0.353660454538E+02   -0.35366E+02   -0.15287E+00  1536   0.102E+01    0.426E+00
DAV:   2    -0.352813486466E+02    0.84697E-01   -0.21625E+00  1776   0.159E+01    0.263E+00
DAV:   3    -0.352251609474E+02    0.56188E-01   -0.43620E-01  1728   0.582E+00    0.629E-01
DAV:   4    -0.352254848214E+02   -0.32387E-03   -0.75972E-03  1696   0.671E-01    0.438E-01
DAV:   5    -0.352255708837E+02   -0.86062E-04   -0.44479E-04  1728   0.873E-02    0.798E-02
DAV:   6    -0.352255584438E+02    0.12440E-04   -0.70327E-05  1824   0.758E-02    0.126E-02
DAV:   7    -0.352255599090E+02   -0.14652E-05   -0.35249E-06  1744   0.832E-03    0.641E-03
DAV:   8    -0.352255597568E+02    0.15217E-06   -0.11685E-06  1632   0.104E-02
   1 F= -.35225560E+02 E0= -.35225560E+02  d E =-.160410E-21

NaI, as DFT relaxed it:
Fm-3m; a 6.393, b 6.393, c 6.393, α 90.0, β 90.0, γ 90.0
Na 4a 0.000 0.000 0.000
I 4b 0.500 0.000 0.000
Na has 6 I at 3.20 Å.

The relaxation of NaI on the coarser k-mesh, printed by the script:
step  energy/eV  volume/Å³  force/(eV/Å)  pressure/GPa  cycles
   1  -30.58025     66.655             0        -0.348      11
   2  -30.58191     65.331             0         -0.01      10

VASP's OSZICAR for NaI, on the final 6×6×6 k-mesh:
       N       E                     dE             d eps       ncg     rms          rms(c)
DAV:   1    -0.305935900810E+02   -0.30594E+02   -0.49303E-01   684   0.444E+00    0.155E+00
DAV:   2    -0.305846030360E+02    0.89870E-02   -0.35191E-02   800   0.178E+00    0.111E+00
DAV:   3    -0.305829560221E+02    0.16470E-02   -0.88199E-03   816   0.832E-01    0.106E-01
DAV:   4    -0.305827688035E+02    0.18722E-03   -0.66542E-04   852   0.227E-01    0.465E-02
DAV:   5    -0.305826507345E+02    0.11807E-03   -0.51509E-05   732   0.445E-02    0.153E-02
DAV:   6    -0.305826125908E+02    0.38144E-04   -0.34429E-06   860   0.121E-02    0.779E-03
DAV:   7    -0.305826044087E+02    0.81821E-05   -0.20701E-07   708   0.300E-03    0.255E-03
DAV:   8    -0.305826046063E+02   -0.19761E-06   -0.82112E-09   432   0.666E-04
   1 F= -.30582605E+02 E0= -.30582605E+02  d E =-.226090E-12

LiGaI4, as DFT relaxed it:
P21/c; a 8.052, b 7.361, c 14.688, α 90.0, β 92.8, γ 90.0
Li 4e 0.852 0.994 0.622
Ga 4e 0.703 0.825 0.401
I 4e 0.063 0.330 0.686
I 4e 0.314 0.171 0.944
I 4e 0.812 0.151 0.432
I 4e 0.568 0.316 0.195
Li has 6 I at 2.87–3.12 Å; Ga has 4 I at 2.54–2.59 Å.

The relaxation of LiGaI4 on the coarser k-mesh, printed by the script:
step   energy/eV  volume/Å³  force/(eV/Å)  pressure/GPa  cycles
   1  -469.68773    940.858        0.0694        -0.423      17
   2  -469.75293    922.152        0.0769        -0.318       9
   3  -469.84059    896.224        0.0574        -0.196      10
   4  -469.88798    870.565        0.0419        -0.016       9
   5  -469.88938    864.282        0.0179          0.05      11
   6  -469.89202    869.537        0.0132        -0.007      11

VASP's OSZICAR for LiGaI4, on the final 3×3×2 k-mesh:
       N       E                     dE             d eps       ncg     rms          rms(c)
DAV:   1    -0.469958768245E+03   -0.46996E+03   -0.60977E+00  2112   0.119E+01    0.732E+00
DAV:   2    -0.469928770915E+03    0.29997E-01   -0.48440E-01  2872   0.404E+00    0.498E+00
DAV:   3    -0.469935687928E+03   -0.69170E-02   -0.11173E-01  2784   0.155E+00    0.263E+00
DAV:   4    -0.469935492976E+03    0.19495E-03   -0.22035E-02  3312   0.584E-01    0.241E+00
DAV:   5    -0.469934046136E+03    0.14468E-02   -0.38968E-03  3504   0.163E-01    0.161E+00
DAV:   6    -0.469930905275E+03    0.31409E-02   -0.26839E-03  2376   0.272E-01    0.185E+00
DAV:   7    -0.469933083323E+03   -0.21780E-02   -0.65534E-04  2432   0.112E-01    0.440E-01
DAV:   8    -0.469933053624E+03    0.29699E-04   -0.24437E-04  2840   0.318E-02    0.543E-01
DAV:   9    -0.469932764083E+03    0.28954E-03   -0.10987E-05  1760   0.162E-02    0.307E-01
DAV:  10    -0.469932618323E+03    0.14576E-03   -0.37797E-06  1616   0.108E-02    0.104E-01
DAV:  11    -0.469932387346E+03    0.23098E-03   -0.39918E-06  1584   0.899E-03    0.152E-01
DAV:  12    -0.469932423894E+03   -0.36548E-04   -0.23803E-06  1552   0.112E-02    0.110E-01
DAV:  13    -0.469932473950E+03   -0.50056E-04   -0.25715E-06  1520   0.667E-03    0.577E-02
DAV:  14    -0.469932502210E+03   -0.28260E-04   -0.13812E-06  1488   0.901E-03    0.258E-02
DAV:  15    -0.469932521813E+03   -0.19603E-04   -0.12665E-06  1472   0.371E-03    0.616E-03
DAV:  16    -0.469932525703E+03   -0.38899E-05   -0.47535E-07  1472   0.417E-03
   1 F= -.46993253E+03 E0= -.46993253E+03  d E =-.211294E-13

The lowest states of the two searches for Na4LiGa3Cu4Ag4I16, in the potential:
group  atoms  Å³/atom  meV/atom
P1        64    30.76       0.0
P1        64    30.73       0.2
P1        64    30.93       0.8
P1        32    31.14       0.9
P1        64    31.08       1.4
P1        32    31.05       1.5
P1        32    31.04       4.4
P1        64    30.99       4.9
P1        32    30.94       4.9
P1        64    30.91       5.1
P1        64    30.98       6.1
P1        64    30.93       6.3

The lowest of them:
P1; a 8.760, b 13.377, c 16.804, α 91.5, β 90.0, γ 90.2
Na 0.011 0.620 0.026
Na 0.771 0.359 0.875
Na 0.763 0.381 0.623
Na 0.528 0.627 0.024
Na 0.011 0.125 0.526
Na 0.768 0.860 0.370
Na 0.767 0.878 0.122
Na 0.520 0.139 0.516
Li 0.269 0.373 0.627
Li 0.268 0.873 0.124
Ga 0.525 0.652 0.762
Ga 0.270 0.350 0.877
Ga 0.011 0.648 0.759
Ga 0.524 0.146 0.255
Ga 0.260 0.857 0.378
Ga 0.006 0.150 0.253
Cu 0.761 0.322 0.110
Cu 0.512 0.063 0.008
Cu 0.271 0.604 0.294
Cu 0.272 0.808 0.907
Cu 0.508 0.570 0.514
Cu 0.765 0.074 0.793
Cu 0.275 0.092 0.788
Cu 0.264 0.315 0.407
Ag 0.981 0.515 0.243
Ag 0.019 0.066 0.005
Ag 0.556 0.526 0.248
Ag 0.270 0.324 0.106
Ag 0.765 0.838 0.627
Ag 0.019 0.568 0.513
Ag 0.528 0.985 0.701
Ag 0.251 0.826 0.609
I 0.029 0.856 0.994
I 0.771 0.602 0.889
I 0.768 0.649 0.158
I 0.531 0.394 0.029
I 0.267 0.401 0.268
I 0.277 0.114 0.099
I 0.267 0.612 0.893
I 0.028 0.419 0.743
I 0.002 0.388 0.033
I 0.015 0.152 0.858
I 0.754 0.121 0.093
I 0.506 0.867 0.994
I 0.508 0.417 0.748
I 0.272 0.663 0.148
I 0.519 0.146 0.871
I 0.760 0.364 0.262
I 0.020 0.360 0.490
I 0.769 0.103 0.386
I 0.756 0.153 0.651
I 0.513 0.905 0.533
I 0.253 0.895 0.771
I 0.277 0.617 0.607
I 0.263 0.120 0.387
I 0.028 0.920 0.242
I 0.001 0.895 0.525
I 0.020 0.662 0.368
I 0.753 0.622 0.600
I 0.503 0.375 0.491
I 0.508 0.916 0.244
I 0.272 0.165 0.646
I 0.510 0.661 0.380
I 0.766 0.879 0.788
Na has 6 or 7 I at 3.07–3.60 Å; Li has 6 I at 2.82–3.29 Å; Ga has 5 to 7 I at 3.08–3.71 Å; Cu has 4 I at 2.58–2.74 Å; Ag has 4 or 5 I at 2.75–3.44 Å.

The lowest states of the two searches for Na2LiGaCu2Ag2I8, in the potential:
group  atoms  Å³/atom  meV/atom
P1        16    31.22       0.0
P1        16    31.46       1.0
P1        16    31.29       1.1
P1        16    32.36       1.9
P1        16    31.37       2.1
P1        16    32.39       2.1
P1        32    32.49       2.3
P1        16    31.78       2.7
P1        32    31.77       2.7
P1        32    32.43       2.8
P1        16    31.43       3.2
P1        32    32.09       3.3

The lowest of them:
P1; a 7.165, b 8.300, c 8.783, α 74.8, β 89.9, γ 82.6
Na 0.644 0.439 0.262
Na 0.535 0.952 0.883
Li 0.555 0.938 0.391
Ga 0.652 0.422 0.770
Cu 0.061 0.611 0.225
Cu 0.050 0.608 0.719
Ag 0.110 0.110 0.590
Ag 0.110 0.117 0.099
I 0.721 0.137 0.577
I 0.862 0.658 0.963
I 0.849 0.662 0.456
I 0.223 0.294 0.798
I 0.236 0.301 0.300
I 0.334 0.798 0.187
I 0.328 0.792 0.663
I 0.722 0.135 0.101
Na has 6 I at 3.09–3.39 Å; Li has 5 I at 2.84–2.98 Å; Ga has 6 I at 3.23–3.51 Å; Cu has 4 I at 2.62–2.65 Å; Ag has 4 I at 2.77–2.85 Å.

The lowest states of the two searches for Na4LiGa2Cu4Ag4I15, in the potential:
group  atoms  Å³/atom  meV/atom
P1        60    32.08       0.0
P1        60    32.21       0.5
P1        60    32.23       1.0
P1        60    32.06       1.0
P1        60    32.07       1.2
P1        60    32.16       1.4
P1        60    31.75       1.5
P1        60    31.80       1.8
P1        60    31.73       2.0
P1        60    31.77       2.0
P1        60    31.73       2.0
P1        60    31.99       2.2

The lowest of them:
P1; a 7.688, b 7.739, c 37.485, α 84.3, β 84.2, γ 60.3
Na 0.311 0.009 0.817
Na 0.478 0.560 0.215
Na 0.003 0.046 0.719
Na 0.140 0.155 0.317
Na 0.977 0.676 0.816
Na 0.351 0.373 0.719
Na 0.453 0.790 0.417
Na 0.482 0.492 0.315
Li 0.552 0.259 0.097
Li 0.214 0.196 0.219
Ga 0.785 0.127 0.414
Ga 0.847 0.833 0.224
Ga 0.643 0.348 0.817
Ga 0.117 0.456 0.414
Cu 0.860 0.190 0.189
Cu 0.908 0.958 0.002
Cu 0.422 0.760 0.506
Cu 0.622 0.981 0.906
Cu 0.215 0.924 0.096
Cu 0.719 0.393 0.598
Cu 0.576 0.632 0.001
Cu 0.753 0.099 0.502
Ag 0.933 0.312 0.905
Ag 0.689 0.708 0.676
Ag 0.046 0.734 0.600
Ag 0.087 0.432 0.497
Ag 0.294 0.635 0.905
Ag 0.885 0.589 0.097
Ag 0.380 0.071 0.600
Ag 0.251 0.287 0.998
I 0.835 0.199 0.262
I 0.898 0.938 0.071
I 0.039 0.718 0.674
I 0.954 0.976 0.876
I 0.994 0.355 0.772
I 0.041 0.411 0.573
I 0.528 0.217 0.169
I 0.732 0.798 0.478
I 0.894 0.301 0.979
I 0.140 0.798 0.369
I 0.182 0.478 0.267
I 0.237 0.246 0.073
I 0.345 0.067 0.674
I 0.300 0.300 0.879
I 0.327 0.691 0.772
I 0.410 0.724 0.575
I 0.877 0.520 0.171
I 0.104 0.072 0.479
I 0.251 0.652 0.979
I 0.455 0.146 0.369
I 0.466 0.855 0.266
I 0.540 0.611 0.071
I 0.696 0.360 0.667
I 0.627 0.682 0.876
I 0.658 0.033 0.772
I 0.726 0.088 0.572
I 0.196 0.901 0.165
I 0.453 0.443 0.478
I 0.610 0.945 0.975
I 0.797 0.478 0.367
Na has 6 I at 3.04–3.59 Å; Li has 4 or 6 I at 2.68–3.25 Å; Ga has 3 or 6 I at 3.04–3.52 Å; Cu has 4 I at 2.55–2.73 Å; Ag has 3 or 4 I at 2.72–2.88 Å.

The lowest states of the two searches for Na2LiGa2Cu2Ag2I9, in the potential:
group  atoms  Å³/atom  meV/atom
Pm        18    30.86       0.0
Pm        18    30.82       0.6
P1        18    30.89       1.5
Pm        36    30.75       1.5
P1        18    30.81       1.7
Pm        18    30.76       2.2
Pm        18    30.78       2.2
Pm        18    30.79       2.2
P1        36    30.84       2.7
Pm        18    30.26       2.7
Pm        18    31.00       2.8
Cm        18    30.75       3.0

The lowest of them:
Pm; a 11.192, b 4.384, c 11.325, α 90.0, β 91.5, γ 90.0
Na 1a 0.412 0.000 0.634
Na 1a 0.338 0.000 0.293
Li 1a 0.644 0.000 0.895
Ga 1b 0.965 0.500 0.745
Ga 1a 0.954 0.000 0.139
Cu 1b 0.033 0.500 0.538
Cu 1b 0.812 0.500 0.578
Ag 1b 0.633 0.500 0.270
Ag 1b 0.270 0.500 0.963
I 1b 0.463 0.500 0.828
I 1a 0.104 0.000 0.862
I 1a 0.714 0.000 0.650
I 1b 0.462 0.500 0.447
I 1a 0.152 0.000 0.514
I 1b 0.870 0.500 0.358
I 1a 0.565 0.000 0.128
I 1b 0.171 0.500 0.177
I 1b 0.821 0.500 0.946
Na has 6 I at 3.10–3.38 Å; Li has 6 I at 2.80–3.06 Å; Ga has 3 or 7 I at 2.83–3.61 Å; Cu has 3 I at 2.58–2.71 Å; Ag has 4 I at 2.68–3.08 Å.

The lowest states of the two searches for Na3LiGa2Cu3Ag4I13, in the potential:
group  atoms  Å³/atom  meV/atom
P1        52    30.25       0.0
P1        52    30.31       0.7
P1        26    30.31       0.7
P1        52    30.39       0.8
P1        52    30.29       0.9
P1        52    30.38       1.1
P1        52    30.41       1.1
P1        26    30.53       1.1
P1        26    30.54       1.1
P1        52    30.44       1.2
P1        52    30.43       1.2
P1        52    30.37       1.4

The lowest of them:
P1; a 9.850, b 10.807, c 15.940, α 89.4, β 89.3, γ 68.0
Na 0.482 0.501 0.511
Na 0.368 0.536 0.790
Na 0.014 0.681 0.590
Na 0.939 0.349 0.420
Na 0.867 0.037 0.274
Na 0.750 0.076 0.543
Li 0.616 0.461 0.251
Li 0.120 0.946 0.742
Ga 0.067 0.317 0.163
Ga 0.570 0.821 0.673
Ga 0.212 0.918 0.463
Ga 0.671 0.763 0.386
Cu 0.902 0.445 0.861
Cu 0.538 0.896 0.085
Cu 0.967 0.764 0.004
Cu 0.314 0.643 0.193
Cu 0.033 0.384 0.607
Cu 0.817 0.157 0.724
Ag 0.530 0.163 0.091
Ag 0.451 0.852 0.924
Ag 0.258 0.571 0.035
Ag 0.683 0.430 0.976
Ag 0.184 0.262 0.905
Ag 0.997 0.010 0.030
Ag 0.398 0.188 0.353
Ag 0.331 0.219 0.636
I 0.768 0.561 0.559
I 0.708 0.935 0.969
I 0.172 0.786 0.899
I 0.633 0.618 0.831
I 0.088 0.468 0.749
I 0.047 0.796 0.158
I 0.520 0.656 0.090
I 0.974 0.517 0.005
I 0.434 0.343 0.943
I 0.900 0.202 0.869
I 0.852 0.540 0.270
I 0.347 0.386 0.203
I 0.787 0.239 0.118
I 0.263 0.066 0.043
I 0.209 0.413 0.487
I 0.662 0.272 0.387
I 0.143 0.115 0.314
I 0.586 0.972 0.234
I 0.561 0.313 0.671
I 0.014 0.153 0.603
I 0.473 0.019 0.510
I 0.940 0.846 0.427
I 0.394 0.679 0.345
I 0.338 0.051 0.783
I 0.843 0.905 0.717
I 0.295 0.731 0.638
Na has 6 I at 3.06–3.51 Å; Li has 5 or 6 I at 2.78–3.22 Å; Ga has 6 I at 3.04–3.41 Å; Cu has 4 I at 2.58–2.73 Å; Ag has 5 or 6 I at 2.84–3.39 Å.

The lowest states of the two searches for Na3LiGa2Cu4Ag3I13, in the potential:
group  atoms  Å³/atom  meV/atom
P1        26    30.32       0.0
P1        52    30.33       0.0
P1        26    30.36       0.4
P1        26    30.34       0.9
P1        26    30.52       1.0
P1        52    30.31       1.3
P1        26    31.61       5.6
P1        52    31.59       8.0
P1        26    31.69       8.4
P1        52    30.63       8.5
P1        52    30.46       8.7
P1        52    31.61       8.7

The lowest of them:
P1; a 7.647, b 7.689, c 13.786, α 93.3, β 99.5, γ 98.4
Na 0.326 0.003 0.499
Na 0.866 0.947 0.654
Na 0.631 0.401 0.737
Li 0.569 0.517 0.435
Ga 0.426 0.876 0.819
Ga 0.085 0.475 0.573
Cu 0.320 0.485 0.240
Cu 0.733 0.736 0.280
Cu 0.780 0.598 0.109
Cu 0.236 0.663 0.973
Ag 0.215 0.069 0.217
Ag 0.921 0.822 0.966
Ag 0.186 0.266 0.908
I 0.324 0.004 0.029
I 0.417 0.821 0.312
I 0.840 0.942 0.152
I 0.938 0.777 0.455
I 0.496 0.702 0.613
I 0.013 0.636 0.796
I 0.532 0.535 0.945
I 0.636 0.391 0.234
I 0.072 0.462 0.086
I 0.189 0.310 0.378
I 0.704 0.243 0.536
I 0.250 0.172 0.705
I 0.804 0.112 0.858
Na has 6 I at 3.09–3.37 Å; Li has 6 I at 2.81–3.21 Å; Ga has 6 I at 3.13–3.40 Å; Cu has 4 I at 2.58–2.72 Å; Ag has 4 or 5 I at 2.86–3.40 Å.
